# Searches of neighbouring compositions: Cs15Na3Nb2V2AsPO24

DFT here is VASP in r²SCAN+rVV10. “The potential” is a learned interatomic potential.

Cs6NbVO8, as DFT relaxed it:
P21/m; a 6.722, b 9.041, c 12.536, α 90.0, β 91.4, γ 90.0
Cs 4f 0.803 0.488 0.156
Cs 4f 0.696 0.003 0.640
Cs 2e 0.349 0.250 0.074
Cs 2e 0.146 0.250 0.575
Nb 2e 0.232 0.750 0.113
V 2e 0.278 0.750 0.607
O 4f 0.388 0.582 0.115
O 2e 0.439 0.750 0.502
O 2e 0.068 0.750 0.991
O 4f 0.133 0.594 0.601
O 2e 0.077 0.750 0.234
O 2e 0.415 0.750 0.725
Cs has 5 to 7 O at 2.86–3.36 Å; Nb has 4 O at 1.85–1.86 Å; V has 4 O at 1.72–1.73 Å.

The relaxation of Cs6NbVO8 on the coarser k-mesh, printed by the script:
step   energy/eV  volume/Å³  force/(eV/Å)  pressure/GPa  cycles
   1  -568.15945    758.842        0.1751         0.104      11
   2  -568.14083    774.121        0.1765         -0.51      15
   3  -568.16528    762.275        0.0631        -0.052      14
   4  -568.16711    762.543        0.0606        -0.014      14
   5  -568.16868    761.513        0.0098         0.013      14

VASP's OSZICAR for Cs6NbVO8, on the final 4×3×2 k-mesh:
       N       E                     dE             d eps       ncg     rms          rms(c)
DAV:   1    -0.570819792935E+03   -0.57082E+03   -0.14750E+01  6896   0.358E+01    0.283E+01
DAV:   2    -0.570268847550E+03    0.55095E+00   -0.14873E+01  7328   0.396E+01    0.158E+01
DAV:   3    -0.569210216985E+03    0.10586E+01   -0.10725E+01  7232   0.432E+01    0.107E+01
DAV:   4    -0.568184065470E+03    0.10262E+01   -0.15113E+00  7360   0.116E+01    0.201E+00
DAV:   5    -0.568178382102E+03    0.56834E-02   -0.30907E-01  7688   0.368E+00    0.156E+00
DAV:   6    -0.568180379872E+03   -0.19978E-02   -0.20360E-02  7544   0.662E-01    0.771E-01
DAV:   7    -0.568179781891E+03    0.59798E-03   -0.25775E-03  7400   0.312E-01    0.487E-01
DAV:   8    -0.568178579375E+03    0.12025E-02   -0.18553E-03  7384   0.435E-01    0.238E-01
DAV:   9    -0.568178471874E+03    0.10750E-03   -0.55489E-04  6344   0.177E-01    0.613E-02
DAV:  10    -0.568178464502E+03    0.73716E-05   -0.38701E-05  4432   0.525E-02
   1 F= -.56817846E+03 E0= -.56817846E+03  d E =-.164564E-11

Cs6VAsO8, as DFT relaxed it:
P21/m; a 6.604, b 8.965, c 12.386, α 90.0, β 90.2, γ 90.0
Cs 2e 0.855 0.250 0.925
Cs 2e 0.643 0.250 0.423
Cs 4f 0.688 0.993 0.147
Cs 4f 0.813 0.507 0.644
V 2e 0.230 0.250 0.611
As 2e 0.272 0.250 0.113
O 4f 0.376 0.408 0.605
O 4f 0.127 0.093 0.106
O 2e 0.593 0.750 0.770
O 2e 0.939 0.750 0.495
O 2e 0.096 0.250 0.730
O 2e 0.439 0.250 0.009
Cs has 6 or 7 O at 2.85–3.46 Å; V has 4 O at 1.71–1.72 Å; As has 4 O at 1.70–1.71 Å.

The relaxation of Cs6VAsO8 on the coarser k-mesh, printed by the script:
step   energy/eV  volume/Å³  force/(eV/Å)  pressure/GPa  cycles
   1  -536.70292    728.976        0.2553           0.3      10
   2  -536.69161    743.652        0.2578        -0.382      12
   3  -536.71821    733.273        0.0381         0.012      12

VASP's OSZICAR for Cs6VAsO8, on the final 4×3×2 k-mesh:
       N       E                     dE             d eps       ncg     rms          rms(c)
DAV:   1    -0.537195390120E+03   -0.53720E+03   -0.77125E+00  7384   0.207E+01    0.699E+00
DAV:   2    -0.537249156200E+03   -0.53766E-01   -0.28523E+00  8840   0.192E+01    0.681E+00
DAV:   3    -0.536732058055E+03    0.51710E+00   -0.79365E-01  8728   0.115E+01    0.315E+00
DAV:   4    -0.536728824806E+03    0.32332E-02   -0.95021E-02  8520   0.148E+00    0.210E+00
DAV:   5    -0.536728439205E+03    0.38560E-03   -0.18540E-02  8160   0.797E-01    0.543E-01
DAV:   6    -0.536727954852E+03    0.48435E-03   -0.46283E-03  8496   0.477E-01    0.190E-01
DAV:   7    -0.536727949213E+03    0.56389E-05   -0.69335E-04  8272   0.140E-01    0.105E-01
DAV:   8    -0.536727955352E+03   -0.61394E-05   -0.50431E-05  5520   0.413E-02
   1 F= -.53672796E+03 E0= -.53672796E+03  d E =-.298771E-47

Cs4Na2VAsO8, as DFT relaxed it:
P-1; a 8.547, b 8.557, c 9.978, α 113.3, β 113.3, γ 91.0
Cs 2i 0.021 0.773 0.991
Cs 2i 0.861 0.114 0.315
Cs 2i 0.523 0.271 0.994
Cs 2i 0.363 0.612 0.312
Na 2i 0.799 0.547 0.478
Na 2i 0.294 0.046 0.476
V 2i 0.399 0.149 0.260
As 2i 0.899 0.650 0.259
O 2i 0.024 0.498 0.669
O 2i 0.247 0.273 0.667
O 2i 0.801 0.553 0.054
O 2i 0.434 0.683 0.670
O 2i 0.247 0.223 0.329
O 2i 0.524 0.001 0.669
O 2i 0.303 0.052 0.053
O 2i 0.934 0.184 0.671
Cs has 7 or 10 O at 3.00–3.54 Å; Na has 5 O at 2.26–2.46 Å; V has 4 O at 1.71–1.72 Å; As has 4 O at 1.69–1.70 Å.

The relaxation of Cs4Na2VAsO8 on the coarser k-mesh, printed by the script:
step   energy/eV  volume/Å³  force/(eV/Å)  pressure/GPa  cycles
   1  -445.63183    603.763        0.3403         0.107      10
   2  -445.60897    591.768        0.3364         0.905      13
   3  -445.64861    602.453        0.0421         0.006      13
   4  -445.64589    601.353        0.0633         0.092      13
   5  -445.64968    601.974        0.0127         0.054      13

VASP's OSZICAR for Cs4Na2VAsO8, on the final 3×3×3 k-mesh:
       N       E                     dE             d eps       ncg     rms          rms(c)
DAV:   1    -0.446008817119E+03   -0.44601E+03   -0.65583E+00  7008   0.197E+01    0.594E+00
DAV:   2    -0.446054543821E+03   -0.45727E-01   -0.20231E+00  8560   0.178E+01    0.586E+00
DAV:   3    -0.445655809606E+03    0.39873E+00   -0.48570E-01  8232   0.101E+01    0.265E+00
DAV:   4    -0.445653304815E+03    0.25048E-02   -0.64431E-02  7880   0.110E+00    0.174E+00
DAV:   5    -0.445651426421E+03    0.18784E-02   -0.13766E-02  7960   0.764E-01    0.465E-01
DAV:   6    -0.445650693904E+03    0.73252E-03   -0.26971E-03  8160   0.422E-01    0.155E-01
DAV:   7    -0.445650632519E+03    0.61385E-04   -0.51329E-04  8088   0.125E-01    0.726E-02
DAV:   8    -0.445650586056E+03    0.46463E-04   -0.28598E-05  4584   0.405E-02    0.301E-02
DAV:   9    -0.445650562005E+03    0.24052E-04   -0.14845E-05  4336   0.398E-02    0.102E-02
DAV:  10    -0.445650560771E+03    0.12332E-05   -0.51353E-06  3808   0.253E-02
   1 F= -.44565056E+03 E0= -.44565056E+03  d E =-.247356E-31

Cs9Nb2VO12, as DFT relaxed it:
P-1; a 9.101, b 11.362, c 12.693, α 105.8, β 91.0, γ 113.4
Cs 2i 0.107 0.815 0.521
Cs 2i 0.250 0.528 0.504
Cs 2i 0.080 0.152 0.725
Cs 2i 0.123 0.197 0.190
Cs 2i 0.802 0.109 0.954
Cs 2i 0.737 0.499 0.992
Cs 2i 0.546 0.144 0.694
Cs 2i 0.465 0.458 0.714
Cs 2i 0.597 0.186 0.192
Nb 2i 0.357 0.157 0.423
Nb 2i 0.003 0.521 0.752
V 2i 0.356 0.196 0.955
O 2i 0.151 0.099 0.939
O 2i 0.263 0.030 0.285
O 2i 0.237 0.107 0.532
O 2i 0.943 0.357 0.329
O 2i 0.376 0.322 0.413
O 2i 0.896 0.594 0.300
O 2i 0.927 0.384 0.100
O 2i 0.781 0.428 0.730
O 2i 0.396 0.289 0.864
O 2i 0.438 0.832 0.548
O 2i 0.583 0.697 0.911
O 2i 0.458 0.095 0.932
Cs has 4 to 7 O at 2.88–3.43 Å; Nb has 4 O at 1.85–1.86 Å; V has 4 O at 1.71–1.72 Å.

The relaxation of Cs9Nb2VO12 on the coarser k-mesh, printed by the script:
step   energy/eV  volume/Å³  force/(eV/Å)  pressure/GPa  cycles
   1  -862.41311    1143.94        0.1753         0.155      11
   2  -862.38274    1166.97        0.1743        -0.425      17
   3  -862.42135   1147.593        0.0263        -0.006      15

VASP's OSZICAR for Cs9Nb2VO12, on the final 3×3×2 k-mesh:
       N       E                     dE             d eps       ncg     rms          rms(c)
DAV:   1    -0.865276675709E+03   -0.86528E+03   -0.19487E+01  8616   0.301E+01    0.364E+01
DAV:   2    -0.864546080427E+03    0.73060E+00   -0.16088E+01  9072   0.324E+01    0.182E+01
DAV:   3    -0.864384697634E+03    0.16138E+00   -0.14552E+01  9208   0.406E+01    0.137E+01
DAV:   4    -0.862459400667E+03    0.19253E+01   -0.22882E+00  9112   0.113E+01    0.296E+00
DAV:   5    -0.862438061398E+03    0.21339E-01   -0.76795E-01  9600   0.506E+00    0.237E+00
DAV:   6    -0.862433537247E+03    0.45242E-02   -0.41415E-02  9056   0.936E-01    0.125E+00
DAV:   7    -0.862432077989E+03    0.14593E-02   -0.60384E-03  8816   0.317E-01    0.994E-01
DAV:   8    -0.862428733621E+03    0.33444E-02   -0.38171E-03  8816   0.603E-01    0.471E-01
DAV:   9    -0.862428876532E+03   -0.14291E-03   -0.75808E-04  7360   0.113E-01    0.184E-01
DAV:  10    -0.862428539414E+03    0.33712E-03   -0.38454E-04  6384   0.191E-01    0.702E-02
DAV:  11    -0.862428525037E+03    0.14378E-04   -0.99089E-05  6288   0.541E-02
   1 F= -.86242853E+03 E0= -.86242853E+03  d E =-.815596E-11

The lowest states of the two searches for Cs4Na2VAsO8, in the potential:
group  atoms  Å³/atom  meV/atom
P-1       32    18.87       0.0
P21/m     32    18.87       0.2
Pm        16    18.87       0.2
Pm        16    18.86       0.2
P21/m     32    18.87       0.3
P1        48    18.88       4.2
P1        48    18.88       4.4
P1        48    18.87       4.5
P1        48    18.88       4.5
P1        48    18.88       4.5
C2        32    18.88       6.1
Cc        32    18.88       6.1

The lowest of them:
P-1; a 8.558, b 8.570, c 9.971, α 113.3, β 113.3, γ 91.0
Cs 2i 0.019 0.772 0.990
Cs 2i 0.861 0.114 0.316
Cs 2i 0.522 0.270 0.993
Cs 2i 0.363 0.611 0.312
Na 2i 0.799 0.546 0.478
Na 2i 0.292 0.045 0.475
V 2i 0.398 0.148 0.259
As 2i 0.899 0.650 0.258
O 2i 0.023 0.495 0.669
O 2i 0.246 0.273 0.669
O 2i 0.802 0.552 0.053
O 2i 0.435 0.683 0.672
O 2i 0.246 0.223 0.328
O 2i 0.523 0.002 0.670
O 2i 0.302 0.051 0.051
O 2i 0.936 0.186 0.674
Cs has 7 or 10 O at 3.00–3.54 Å; Na has 5 O at 2.28–2.48 Å; V has 4 O at 1.71–1.72 Å; As has 4 O at 1.69 Å.

The lowest states of the two searches for Cs6VAsO8, in the potential:
group  atoms  Å³/atom  meV/atom
P21/m     32    22.78       0.0
Pmn21     32    22.78       0.0
Pmc21     32    22.78       0.2
P21/m     32    22.44       3.1
P21/m     32    22.44       3.1
Pmc21     32    22.44       3.1
Pmc21     32    22.44       3.1
Pmn21     32    22.44       3.4
Pmn21     32    22.45       3.4
P21/m     32    22.06       3.7
P21       32    22.05       3.7
Pc        32    22.06       3.9

The lowest of them:
P-1; a 6.606, b 8.933, c 12.353, α 90.0, β 89.7, γ 90.0
Cs 2i 0.146 0.750 0.927
Cs 2i 0.358 0.750 0.425
Cs 2i 0.309 0.007 0.147
Cs 2i 0.309 0.493 0.148
Cs 2i 0.188 0.493 0.645
Cs 2i 0.189 0.007 0.645
V 2i 0.772 0.750 0.611
As 2i 0.727 0.750 0.113
O 2i 0.624 0.592 0.607
O 2i 0.625 0.909 0.606
O 2i 0.872 0.906 0.108
O 2i 0.873 0.594 0.108
O 2i 0.410 0.250 0.770
O 2i 0.062 0.250 0.497
O 2i 0.909 0.750 0.730
O 2i 0.562 0.750 0.008
Cs has 6 or 7 O at 2.85–3.47 Å; V has 4 O at 1.72–1.73 Å; As has 4 O at 1.69–1.70 Å.

The lowest states of the two searches for Cs5NaVAsO8, in the potential:
group  atoms  Å³/atom  meV/atom
C2/m      32    20.49       0.0
Pma2      32    20.49       0.3
P-1       64    20.99      13.1
P-1       64    20.85      13.8
P-1       32    20.91      13.9
P-1       32    20.87      13.9
P-1       32    21.09      14.1
P-1       32    21.14      14.3
P1        32    21.03      14.5
P1        32    21.02      14.6
P1        64    21.06      16.8
C2        32    21.09      18.1

The lowest of them:
P-1; a 8.429, b 8.430, c 9.226, α 90.0, β 90.1, γ 90.4
Cs 2i 0.000 0.501 0.752
Cs 2i 0.000 0.001 0.249
Cs 2i 0.295 0.205 0.500
Cs 2i 0.306 0.806 0.001
Cs 2i 0.500 0.500 0.249
Na 2i 0.500 0.001 0.259
V 2i 0.244 0.256 0.000
As 2i 0.243 0.743 0.500
O 2i 0.325 0.824 0.651
O 2i 0.328 0.172 0.847
O 2i 0.043 0.223 0.999
O 2i 0.327 0.826 0.351
O 2i 0.277 0.456 0.000
O 2i 0.327 0.173 0.154
O 2i 0.726 0.455 0.501
O 2i 0.955 0.226 0.501
Cs has 4 or 8 O at 2.88–3.41 Å; Na has 4 O at 2.24–2.28 Å; V has 4 O at 1.71–1.73 Å; As has 4 O at 1.69–1.70 Å.

The lowest states of the two searches for Cs6NbVO8, in the potential:
group  atoms  Å³/atom  meV/atom
P21/m     32    23.71       0.0
Pmc21     32    23.67       0.9
Pmn21     32    23.68       1.4
P21/m     32    23.28       2.2
Pmc21     32    23.23       2.3
Pmn21     32    23.25       2.7
P1        48    23.39       4.2
P1        48    23.43       4.9
P1        64    23.66       5.3
P-1       32    23.45       5.6
P-1       32    23.46       5.6
P1        32    23.59       5.9

The lowest of them:
P21/m; a 6.732, b 9.018, c 12.502, α 90.0, β 91.4, γ 90.0
Cs 4f 0.801 0.488 0.157
Cs 4f 0.697 0.004 0.641
Cs 2e 0.348 0.250 0.073
Cs 2e 0.145 0.250 0.573
Nb 2e 0.230 0.750 0.113
V 2e 0.281 0.750 0.607
O 4f 0.386 0.581 0.116
O 2e 0.441 0.750 0.501
O 2e 0.070 0.750 0.990
O 4f 0.135 0.593 0.601
O 2e 0.074 0.750 0.233
O 2e 0.418 0.750 0.725
Cs has 5 to 7 O at 2.86–3.37 Å; Nb has 4 O at 1.85–1.86 Å; V has 4 O at 1.72–1.73 Å.

The lowest states of the two searches for Cs5NaNbVO8, in the potential:
group  atoms  Å³/atom  meV/atom
C2/m      32    21.37       0.0
P-1       32    21.37       0.0
C2/m      32    21.36       0.0
P1        32    21.37       0.3
P-1       32    21.38       0.3
P1        32    21.38       0.3
P1        32    21.32       1.9
P1        32    21.32       1.9
P-1       32    21.30       1.9
P1        32    21.32       2.0
P1        32    22.04      12.4
P1        32    21.95      13.4

The lowest of them:
C2/m; a 12.112, b 12.199, c 9.258, α 90.0, β 91.0, γ 90.0
Cs 4i 0.197 0.000 0.489
Cs 4i 0.504 0.000 0.240
Cs 4g 0.500 0.299 0.000
Cs 8j 0.748 0.754 0.244
Na 4i 0.991 0.000 0.241
Nb 4h 0.500 0.243 0.500
V 4i 0.257 0.000 0.999
O 8j 0.500 0.329 0.665
O 8j 0.624 0.155 0.502
O 4i 0.161 0.000 0.134
O 8j 0.340 0.114 0.012
O 4i 0.190 0.000 0.832
Cs has 4 to 9 O at 2.88–3.77 Å; Na has 4 O at 2.26–2.30 Å; Nb has 4 O at 1.84–1.86 Å; V has 4 O at 1.72 Å.

The lowest states of the two searches for Cs5NaNbAsO8, in the potential:
group  atoms  Å³/atom  meV/atom
P1        32    21.36       0.0
P-1       32    21.34       0.0
C2        32    21.26       1.3
P1        32    21.29       1.5
P-1       32    21.61       6.6
P1        32    22.02      10.7
P1        32    22.03      10.7
P1        32    21.94      11.9
P1        32    21.95      12.0
P1        32    22.22      12.3
P1        16    22.63      20.4
P1        32    22.25      21.1

The lowest of them:
P1; a 8.741, b 9.092, c 10.426, α 114.0, β 112.6, γ 91.1
Cs 0.900 0.123 0.701
Cs 0.090 0.871 0.298
Cs 0.238 0.007 0.019
Cs 0.762 0.006 0.988
Cs 0.469 0.238 0.479
Cs 0.342 0.605 0.717
Cs 0.673 0.402 0.294
Cs 0.515 0.759 0.515
Cs 0.746 0.487 0.982
Cs 0.262 0.511 0.016
Na 0.006 0.276 0.485
Na 0.994 0.724 0.531
Nb 0.628 0.880 0.254
Nb 0.372 0.123 0.754
As 0.884 0.648 0.756
As 0.117 0.368 0.239
O 0.252 0.910 0.671
O 0.973 0.520 0.647
O 0.745 0.096 0.344
O 0.758 0.767 0.354
O 0.238 0.243 0.665
O 0.428 0.882 0.276
O 0.574 0.776 0.045
O 0.993 0.699 0.947
O 0.681 0.563 0.696
O 0.563 0.116 0.717
O 0.042 0.531 0.327
O 0.326 0.422 0.291
O 0.893 0.821 0.732
O 0.088 0.217 0.288
O 0.013 0.292 0.043
O 0.445 0.227 0.966
Cs has 5 to 8 O at 2.89–3.64 Å; Na has 4 or 5 O at 2.29–2.63 Å; Nb has 4 O at 1.84–1.86 Å; As has 4 O at 1.69–1.70 Å.

The lowest states of the two searches for Cs4Na2AsPO8, in the potential:
group  atoms  Å³/atom  meV/atom
P-1       32    18.22       0.0
P-1       32    18.22       0.0
Pm        16    18.21       0.5
Pm        16    18.22       0.5
P1        48    18.24       4.7
P2/c      64    18.25       6.0
Cc        32    18.25       6.4
Cc        32    18.25       6.4
P1        64    18.51      20.1
P1        32    19.43      22.6
P1        16    19.45      23.3
P1        32    19.27      26.8

The lowest of them:
P-1; a 8.144, b 8.456, c 8.474, α 90.9, β 91.6, γ 91.6
Cs 2i 0.007 0.023 0.280
Cs 2i 0.311 0.297 0.542
Cs 2i 0.994 0.474 0.232
Cs 2i 0.689 0.209 0.953
Na 2i 0.523 0.056 0.310
Na 2i 0.522 0.555 0.800
As 2i 0.259 0.232 0.983
P 2i 0.733 0.271 0.521
O 2i 0.330 0.100 0.851
O 2i 0.052 0.225 0.976
O 2i 0.330 0.193 0.167
O 2i 0.334 0.898 0.440
O 2i 0.667 0.312 0.354
O 2i 0.671 0.392 0.643
O 2i 0.923 0.274 0.525
O 2i 0.329 0.417 0.941
Cs has 7 or 10 O at 2.95–3.53 Å; Na has 5 O at 2.28–2.49 Å; As has 4 O at 1.69 Å; P has 4 O at 1.54–1.55 Å.

The lowest states of the two searches for Cs4Na2VPO8, in the potential:
group  atoms  Å³/atom  meV/atom
P21/m     32    18.32       0.0
P-1       32    18.31       0.2
Pm        48    18.30       0.4
Pm        16    18.31       0.8
Pm        16    18.31       0.8
P21/m     32    18.31       0.9
P1        48    18.33       5.3
P1        48    18.33       5.3
P1        48    18.70      20.9
P1        48    18.77      21.2
P1        48    18.63      23.2
P1        48    18.68      23.7

The lowest of them:
P-1; a 6.040, b 8.165, c 11.899, α 87.4, β 90.0, γ 90.0
Cs 2i 0.751 0.810 0.080
Cs 2i 0.750 0.513 0.854
Cs 2i 0.749 0.817 0.575
Cs 2i 0.750 0.504 0.346
Na 2i 0.749 0.019 0.825
Na 2i 0.751 0.029 0.310
V 2i 0.750 0.242 0.607
P 2i 0.750 0.235 0.101
O 2i 0.251 0.825 0.021
O 2i 0.042 0.833 0.836
O 2i 0.458 0.833 0.836
O 2i 0.250 0.576 0.901
O 2i 0.480 0.830 0.321
O 2i 0.021 0.829 0.320
O 2i 0.249 0.827 0.528
O 2i 0.251 0.548 0.399
Cs has 7 to 10 O at 2.97–3.57 Å; Na has 5 O at 2.28–2.50 Å; V has 4 O at 1.71–1.73 Å; P has 4 O at 1.54–1.55 Å.

The lowest states of the two searches for Cs5NaAsPO8, in the potential:
group  atoms  Å³/atom  meV/atom
P1        64    20.14       0.0
P1        64    20.14       0.7
P1        64    20.14       0.9
P1        64    20.14       1.2
P1        64    20.14       1.2
P1        64    20.14       1.2
P1        64    20.16       1.7
P1        64    20.17       2.3
P1        64    20.18       2.5
P1        64    20.35       2.6
P1        64    20.11       2.6
P-1       32    20.05       4.4

The lowest of them:
P1; a 8.263, b 12.510, c 13.742, α 114.8, β 90.3, γ 90.1
Cs 0.197 0.809 0.898
Cs 0.789 0.426 0.660
Cs 0.493 0.574 0.891
Cs 0.500 0.680 0.631
Cs 0.989 0.679 0.630
Cs 0.202 0.554 0.372
Cs 0.801 0.194 0.133
Cs 0.997 0.300 0.396
Cs 0.482 0.312 0.384
Cs 0.515 0.436 0.121
Cs 0.011 0.450 0.110
Cs 0.204 0.325 0.842
Cs 0.804 0.941 0.601
Cs 0.012 0.069 0.871
Cs 0.498 0.066 0.870
Cs 0.495 0.178 0.611
Cs 0.192 0.993 0.377
Cs 0.810 0.742 0.113
Cs 0.510 0.776 0.362
Cs 0.487 0.965 0.132
Na 0.002 0.572 0.880
Na 0.010 0.181 0.618
Na 0.983 0.762 0.367
Na 0.019 0.979 0.130
As 0.745 0.822 0.879
As 0.746 0.315 0.869
As 0.257 0.925 0.618
As 0.759 0.034 0.369
P 0.252 0.438 0.636
P 0.734 0.538 0.389
P 0.268 0.209 0.113
P 0.232 0.716 0.130
O 0.544 0.817 0.898
O 0.836 0.914 0.995
O 0.176 0.314 0.602
O 0.222 0.480 0.546
O 0.823 0.685 0.841
O 0.172 0.525 0.741
O 0.436 0.432 0.652
O 0.776 0.869 0.782
O 0.550 0.547 0.371
O 0.758 0.497 0.480
O 0.185 0.088 0.081
O 0.243 0.250 0.022
O 0.810 0.446 0.285
O 0.194 0.302 0.218
O 0.451 0.199 0.130
O 0.815 0.660 0.422
O 0.545 0.319 0.850
O 0.779 0.267 0.965
O 0.226 0.880 0.717
O 0.166 0.831 0.503
O 0.836 0.224 0.754
O 0.177 0.061 0.654
O 0.458 0.930 0.599
O 0.825 0.453 0.910
O 0.555 0.039 0.368
O 0.832 0.139 0.485
O 0.162 0.697 0.227
O 0.164 0.619 0.024
O 0.822 0.900 0.358
O 0.174 0.837 0.138
O 0.419 0.711 0.131
O 0.837 0.055 0.265
Cs has 5 to 9 O at 2.82–3.82 Å; Na has 4 O at 2.22–2.30 Å; As has 4 O at 1.68–1.70 Å; P has 4 O at 1.54–1.55 Å.

The lowest states of the two searches for Cs6Na3VAsPO12, in the potential:
group  atoms  Å³/atom  meV/atom
P21/m     48    18.46       0.0
P21/m     48    18.48       0.0
Pm        48    18.46       0.4
P21/m     48    18.47       0.6
P1        48    19.13      18.7
P1        48    18.98      22.0
P1        48    19.13      32.0
P1        24    19.12      32.1
P1        48    19.13      32.1
P1        24    19.10      32.3
P1        24    19.13      32.4
P1        24    19.09      32.6

The lowest of them:
P-1; a 6.059, b 8.185, c 17.886, α 92.5, β 90.0, γ 90.0
Cs 2i 0.251 0.188 0.222
Cs 2i 0.749 0.511 0.596
Cs 2i 0.751 0.815 0.116
Cs 2i 0.250 0.492 0.067
Cs 2i 0.751 0.810 0.447
Cs 2i 0.751 0.503 0.270
Na 2i 0.751 0.025 0.293
Na 2i 0.251 0.980 0.384
Na 2i 0.250 0.974 0.046
V 2i 0.750 0.242 0.097
As 2i 0.251 0.760 0.240
P 2i 0.250 0.765 0.568
O 2i 0.751 0.173 0.186
O 2i 0.475 0.832 0.287
O 2i 0.249 0.577 0.566
O 2i 0.251 0.830 0.152
O 2i 0.543 0.168 0.390
O 2i 0.751 0.451 0.102
O 2i 0.749 0.174 0.513
O 2i 0.027 0.832 0.287
O 2i 0.251 0.554 0.235
O 2i 0.958 0.168 0.390
O 2i 0.979 0.172 0.048
O 2i 0.479 0.828 0.951
Cs has 7 or 10 O at 2.97–3.52 Å; Na has 5 O at 2.28–2.48 Å; V has 4 O at 1.71–1.72 Å; As has 4 O at 1.69 Å; P has 4 O at 1.54–1.55 Å.

The lowest states of the two searches for Cs9Nb2VO12, in the potential:
group  atoms  Å³/atom  meV/atom
P-1       48    23.83       0.0
P-1       48    23.83       0.0
P1        48    23.86       1.7
P1        48    23.86       1.7
P1        48    23.86       1.7
P1        48    23.87       1.7
P-1       48    23.69       2.0
P-1       48    23.68       2.2
P1        48    23.71       2.3
P1        48    23.71       2.3
P1        48    23.90       2.3
P1        48    23.90       2.3

The lowest of them:
P-1; a 9.088, b 11.369, c 12.665, α 105.8, β 90.9, γ 113.4
Cs 2i 0.107 0.814 0.521
Cs 2i 0.251 0.529 0.504
Cs 2i 0.081 0.154 0.725
Cs 2i 0.124 0.197 0.190
Cs 2i 0.802 0.109 0.955
Cs 2i 0.737 0.498 0.991
Cs 2i 0.546 0.143 0.693
Cs 2i 0.466 0.459 0.714
Cs 2i 0.596 0.186 0.192
Nb 2i 0.356 0.157 0.422
Nb 2i 0.003 0.521 0.751
V 2i 0.356 0.196 0.955
O 2i 0.151 0.099 0.938
O 2i 0.259 0.029 0.285
O 2i 0.241 0.107 0.534
O 2i 0.945 0.357 0.329
O 2i 0.373 0.321 0.414
O 2i 0.896 0.593 0.303
O 2i 0.925 0.384 0.100
O 2i 0.781 0.428 0.731
O 2i 0.397 0.289 0.864
O 2i 0.437 0.832 0.551
O 2i 0.583 0.697 0.911
O 2i 0.459 0.095 0.932
Cs has 4 to 7 O at 2.88–3.43 Å; Nb has 4 O at 1.85–1.86 Å; V has 4 O at 1.72 Å.

The lowest states of the two searches for Cs8NaNb2VO12, in the potential:
group  atoms  Å³/atom  meV/atom
P1        48    22.46       0.0
P1        48    22.46       0.0
P1        48    22.47       0.1
P1        48    22.52       0.2
P1        48    22.52       0.3
P1        48    22.52       0.3
P1        48    22.52       0.8
P1        48    22.52       0.8
P1        48    22.57       1.1
P1        48    22.57       1.1
P1        48    22.48       1.2
P1        48    22.48       1.2

The lowest of them:
P1; a 8.776, b 8.795, c 14.635, α 107.3, β 91.0, γ 91.1
Cs 0.020 0.061 0.152
Cs 0.220 0.689 0.987
Cs 0.014 0.921 0.826
Cs 0.509 0.079 0.164
Cs 0.805 0.273 0.005
Cs 0.515 0.904 0.831
Cs 0.990 0.742 0.503
Cs 0.204 0.400 0.331
Cs 0.980 0.612 0.194
Cs 0.486 0.760 0.496
Cs 0.779 0.978 0.352
Cs 0.493 0.598 0.187
Cs 0.212 0.137 0.667
Cs 0.518 0.389 0.833
Cs 0.789 0.525 0.659
Cs 0.481 0.271 0.495
Na 0.999 0.408 0.844
Na 0.005 0.255 0.485
Nb 0.742 0.754 0.010
Nb 0.273 0.236 0.999
Nb 0.756 0.075 0.663
Nb 0.247 0.589 0.666
V 0.729 0.433 0.339
V 0.260 0.914 0.323
O 0.245 0.023 0.988
O 0.194 0.274 0.889
O 0.812 0.322 0.236
O 0.799 0.929 0.972
O 0.750 0.815 0.143
O 0.479 0.284 0.010
O 0.234 0.798 0.666
O 0.544 0.701 0.967
O 0.144 0.075 0.370
O 0.244 0.856 0.201
O 0.772 0.866 0.663
O 0.756 0.632 0.350
O 0.806 0.391 0.439
O 0.209 0.753 0.361
O 0.181 0.352 0.110
O 0.536 0.392 0.331
O 0.125 0.557 0.761
O 0.179 0.455 0.548
O 0.870 0.585 0.963
O 0.878 0.109 0.567
O 0.822 0.210 0.780
O 0.449 0.548 0.685
O 0.448 0.961 0.355
O 0.553 0.112 0.643
Cs has 4 to 9 O at 2.86–3.62 Å; Na has 4 O at 2.27–2.33 Å; Nb has 4 O at 1.84–1.87 Å; V has 4 O at 1.71–1.74 Å.
